# Phonons of Ti8N9 in DFT: K2Ti3Al4SN8

Calculated with VASP (r²SCAN+rVV10) and phonopy.

## The displacements

| Run | Atom | Displacement (Å) | Energy above the undisplaced cell (meV) | Restoring force over displacement (eV/Å²) | Electronic steps |
| --- | --- | --- | --- | --- | --- |
| 1 | N 1 | 0.0000 −0.0116 −0.0163 | 3.68 | 16.231 | 18 |
| 2 | N 4 | 0.0101 −0.0101 −0.0141 | 3.54 | 15.963 | 18 |
| 3 | N 13 | 0.0101 −0.0101 −0.0141 | 3.10 | 14.557 | 18 |
| 4 | Ti 28 | 0.0101 −0.0101 −0.0141 | 3.36 | 14.211 | 18 |
| 5 | Ti 34 | 0.0000 −0.0116 −0.0163 | 3.82 | 15.086 | 18 |
| 6 | N 1 | 0.0000 0.0116 0.0163 | 3.14 | 15.962 | 18 |
| 7 | N 4 | −0.0101 0.0101 0.0141 | 3.26 | 16.140 | 18 |
| 8 | Ti 28 | −0.0101 0.0101 0.0141 | 3.02 | 15.695 | 18 |
| 9 | Ti 34 | 0.0000 0.0116 0.0163 | 2.75 | 15.719 | 18 |
| 10 | N 13 | −0.0101 0.0101 0.0141 | 3.10 | 14.560 | 18 |

## The run that the report quotes

```
DAV:  12    -0.699905284061E+03   -0.39322E-04   -0.46005E-04 23496   0.371E-02    0.840E-03
DAV:  13    -0.699905307074E+03   -0.23013E-04   -0.25200E-04 23632   0.279E-02    0.335E-03
DAV:  14    -0.699905320372E+03   -0.13298E-04   -0.13552E-04 19728   0.232E-02    0.158E-03
DAV:  15    -0.699905327687E+03   -0.73149E-05   -0.73551E-05 18384   0.191E-02    0.877E-04
DAV:  16    -0.699905331621E+03   -0.39339E-05   -0.40280E-05 18120   0.171E-02    0.818E-04
DAV:  17    -0.699905333755E+03   -0.21343E-05   -0.22005E-05 18064   0.124E-02    0.850E-04
DAV:  18    -0.699905334857E+03   -0.11022E-05   -0.12183E-05 17960   0.117E-02
   1 F= -.69990533E+03 E0= -.69987683E+03  d E =-.570004E-01
```

```
  FREE ENERGIE OF THE ION-ELECTRON SYSTEM (eV)
  ---------------------------------------------------
  free  energy   TOTEN  =      -699.90533486 eV

  energy  without entropy=     -699.84833449  energy(sigma->0) =     -699.87683467
 POSITION                                       TOTAL-FORCE (eV/Angst)
 -----------------------------------------------------------------------------------
      2.92968     -2.94131     -4.17663         0.004413      0.194044      0.276562
      2.92968     -2.92968     -8.32074        -0.027635      0.029452     -0.020336
      2.92968     -2.92968    -12.48110        -0.024035      0.025943     -0.016441
      4.46401      1.48619     -6.24055         0.003567      0.022700      0.001376
      4.46401      1.48619    -10.40092         0.000175      0.024591     -0.000324
      0.00000     -2.97782     -8.32074         0.002418      0.021429      0.001096
      4.46401     -1.48619     -6.24055        -0.001264     -0.020315     -0.006288
      4.46401     -1.48619    -10.40092        -0.011905     -0.028742      0.004295
      0.00000     -5.95020     -8.32074        -0.009723     -0.027418     -0.011499
      2.92968      2.92968     -8.32074        -0.018736     -0.018396     -0.000152
     -1.53433     -1.53433     -6.24055        -0.019498     -0.017693      0.000837
      2.92968      2.92968     -4.16037        -0.019492     -0.030170     -0.000012
      0.00000      0.00000     -0.00000         0.013383     -0.014711     -0.013845
     -0.00000     -0.00000     -4.16037         0.006319     -0.004514     -0.000290
      0.00000      0.00000     -8.32074        -0.006155      0.004747     -0.003635
      2.97782     -0.00000     -8.32074        -0.021536     -0.002319      0.001911
     -1.48619     -4.46401     -6.24055        -0.022716     -0.003465      0.000493
     -1.48619     -4.46401    -10.40092        -0.020748     -0.017357     -0.000338
      5.95020      0.00000     -8.32074         0.022932      0.005354     -0.004819
      1.48619     -4.46401     -6.24055         0.015234     -0.003894     -0.013938
      1.48619     -4.46401    -10.40092         0.017141     -0.002809      0.004391
      1.53433      1.53433     -6.24055         0.018776      0.018675      0.000422
     -2.92968     -2.92968     -4.16037         0.019237      0.020124     -0.000038
     -2.92968     -2.92968     -8.32074         0.019483      0.017855      0.000255
      1.53433     -1.53433    -14.56129         0.041041     -0.042410     -0.025621
      1.53433     -1.53433     -6.24055         0.017727     -0.018997     -0.008371
      1.53433     -1.53433    -10.40092         0.027529     -0.028039     -0.002135
      6.05575     -0.00000    -10.40092        -0.058834     -0.050456     -0.026440
      1.59174     -4.46401     -8.32074        -0.059433     -0.037790     -0.010511
      1.59174     -4.46401    -12.48110        -0.051922     -0.034134     -0.006153
      4.46401     -1.59174     -8.32074         0.033012      0.055654     -0.007217
      4.46401     -1.59174    -12.48110         0.028926      0.048392     -0.009426
     -0.00000     -6.05575    -10.40092         0.022774      0.031493     -0.026815
      3.06320      3.06320     -6.24055         0.036047      0.026287     -0.001159
     -1.40081     -1.40081     -4.16037         0.032405      0.026299     -0.000544
     -1.40081     -1.40081     -8.32074         0.030073      0.032755     -0.000366
      3.06320     -3.06320    -14.56129         0.052192     -0.068040     -0.026053
      3.06320     -3.06320     -6.24055         0.049711     -0.065053     -0.026428
      3.06320     -3.06320    -10.40092         0.053892     -0.056025     -0.006327
      4.46401      1.59174     -8.32074        -0.034961     -0.057812     -0.002392
      0.00000     -2.87227     -6.24055        -0.034179     -0.052570     -0.000419
     -0.00000     -2.87227    -10.40092        -0.036039     -0.053684      0.000255
      2.87227      0.00000     -6.24055         0.052331      0.032682     -0.000650
      2.87227     -0.00000    -10.40092         0.053924      0.033563      0.000368
     -1.59174     -4.46401     -8.32074         0.057326      0.033799     -0.002120
      1.40081      1.40081     -8.32074        -0.035166     -0.029115     -0.000861
     -3.06320     -3.06320     -6.24055        -0.028915     -0.034641     -0.001026
      1.40081      1.40081     -4.16037        -0.027031     -0.033960     -0.000232
      1.40081     -1.40081     -4.16037        -0.054388      0.038032     -0.016686
      1.40081     -1.40081     -8.32074        -0.050433      0.052049      0.002768
      1.40081     -1.40081    -12.48110        -0.057245      0.058609      0.004877
 -----------------------------------------------------------------------------------
    total drift:                               -0.001226     -0.000116      0.000682
```

## Frequencies at the wave vectors that the supercell holds, in THz

(−0.333, 0.333, −0.333): 5.16 5.16 5.31 5.45 5.55 5.92 5.92 6.21 6.70 7.09 7.09 9.03 9.03 9.04 9.10 9.47 9.79 10.39 10.39 10.43 10.92 11.25 11.25 11.40 12.18 12.74 14.18 14.18 15.40 15.40 15.44 15.70 15.70 15.97 16.13 16.28 16.36 16.91 16.98 16.98 16.99 17.83 17.83 18.25 18.57 18.74 18.74 18.98 19.14 20.10 20.10
